# A pull to the peak of the stress for S634: Li2Cr2AsBr5

Its self-consistent runs, the preliminary ones and those for corrections included. Energies and band edges depend on the cutoff and k-points, and different programs and functionals share no zero. A gap that is reported also takes in k-points off these meshes
| Program | Functional | Cutoff (eV) | Cell | Å³/atom | k-points | Energy (eV) | Band edges on its mesh (eV) | Pressure (GPa) | Largest force (eV/Å) |
| --- | --- | --- | --- | --- | --- | --- | --- | --- | --- |
| Our DFT code | r2scan+rvv10 (spin) | 500 | Li4Cr4As2Br10 | 23.410 | 13 | −52011.86715 | 4.7953 5.9240 | −0.042 | 0.0169 |
| Our DFT code | r2scan+rvv10 (spin) | 500 | Li4Cr4As2Br10 | 23.391 | 13 | −52011.86751 | 4.8096 5.9379 | 0.006 | 0.0040 |
| Our DFT code | r2scan+rvv10 (spin) | 500 | Li4Cr4As2Br10 | 23.391 | 43 | −52011.86814 | 4.8257 5.9247 | 0.005 | 0.0041 |
| Our DFT code | r2scan+rvv10 (spin) | 500 | Li4Cr4As2Br10 | 23.493 | 23 | −52011.86180 | 4.7727 5.8908 | −0.109 | 0.0022 |
| Our DFT code | r2scan+rvv10 (spin) | 500 | Li4Cr4As2Br10 | 23.728 | 23 | −52011.85642 | 4.6638 5.7803 | −0.346 | 0.0014 |
| Our DFT code | r2scan+rvv10 (spin) | 500 | Li4Cr4As2Br10 | 23.728 | 23 | −52011.85490 | 4.6775 5.7643 | −0.425 | 0.0006 |
| Our DFT code | r2scan+rvv10 (spin) | 500 | Li4Cr4As2Br10 | 23.492 | 23 | −52011.85722 | 4.7914 5.9078 | −0.059 | 0.0004 |
| Our DFT code | r2scan+rvv10 (spin) | 500 | Li4Cr4As2Br10 | 23.492 | 23 | −52011.85513 | 4.7736 5.8765 | −0.160 | 0.0006 |
| Our DFT code | r2scan+rvv10 (spin) | 500 | Li4Cr4As2Br10 | 23.492 | 23 | −52011.85683 | 4.7756 5.8841 | −0.124 | 0.0015 |
| Our DFT code | r2scan+rvv10 (spin) | 500 | Li4Cr4As2Br10 | 23.514 | 23 | −52011.86246 | 4.7699 5.8823 | −0.130 | 0.0006 |
| Our DFT code | r2scan+rvv10 (spin) | 500 | Li4Cr4As2Br10 | 23.868 | 23 | −52011.78397 | 4.6206 5.7395 | −0.442 | 0.0004 |
| Our DFT code | r2scan+rvv10 (spin) | 500 | Li4Cr4As2Br10 | 23.895 | 23 | −52011.78428 | 4.6120 5.7311 | −0.457 | 0.0014 |
| Our DFT code | r2scan+rvv10 (spin) | 500 | Li4Cr4As2Br10 | 24.374 | 23 | −52011.58017 | 4.4534 5.5540 | −0.726 | 0.0007 |
| Our DFT code | r2scan+rvv10 (spin) | 500 | Li4Cr4As2Br10 | 24.360 | 23 | −52011.58283 | 4.4525 5.5647 | −0.714 | 0.0015 |
| Our DFT code | r2scan+rvv10 (spin) | 500 | Li4Cr4As2Br10 | 24.316 | 23 | −52011.58508 | 4.4637 5.5864 | −0.697 | 0.0013 |
| Our DFT code | r2scan+rvv10 (spin) | 500 | Li4Cr4As2Br10 | 24.188 | 23 | −52011.59537 | 4.4969 5.6503 | −0.756 | 0.0009 |
| Our DFT code | r2scan+rvv10 (spin) | 500 | Li4Cr4As2Br10 | 23.791 | 23 | −52011.64064 | 4.6219 5.7605 | −0.921 | 0.0013 |
| Our DFT code | r2scan+rvv10 (spin) | 500 | Li4Cr4As2Br10 | 23.135 | 23 | −52011.64159 | 4.9547 5.9933 | −0.410 | 0.0020 |
| Our DFT code | r2scan+rvv10 (spin) | 500 | Li4Cr4As2Br10 | 23.472 | 23 | −52011.67150 | 4.7704 5.9072 | −0.639 | 0.0007 |
| Our DFT code | r2scan+rvv10 (spin) | 500 | Li4Cr4As2Br10 | 23.381 | 23 | −52011.67649 | 4.8226 5.9514 | −0.519 | 0.0007 |
| Our DFT code | r2scan+rvv10 (spin) | 500 | Li4Cr4As2Br10 | 23.361 | 23 | −52011.67751 | 4.8361 5.9592 | −0.492 | 0.0008 |
| Our DFT code | r2scan+rvv10 (spin) | 500 | Li4Cr4As2Br10 | 22.423 | 23 | −52011.18664 | 5.3816 6.2945 | 1.435 | 0.0011 |
| Our DFT code | r2scan+rvv10 (spin) | 500 | Li4Cr4As2Br10 | 22.423 | 43 | −52011.18666 | 5.3832 6.2874 | 1.435 | 0.0011 |
| Our DFT code | r2scan+rvv10 (spin) | 500 | Li4Cr4As2Br10 | 23.073 | 43 | −52011.51088 | 5.0108 5.9889 | 0.438 | 0.0007 |
| Our DFT code | r2scan+rvv10 (spin) | 500 | Li4Cr4As2Br10 | 23.430 | 43 | −52011.66123 | 4.8191 5.8693 | 0.141 | 0.0013 |
| Our DFT code | r2scan+rvv10 (spin) | 500 | Li4Cr4As2Br10 | 23.649 | 23 | −52011.72110 | 4.7252 5.8309 | 0.027 | 0.0004 |
| Our DFT code | r2scan+rvv10 (spin) | 500 | Li4Cr4As2Br10 | 23.673 | 23 | −52011.72577 | 4.7159 5.8430 | 0.049 | 0.0020 |
| Our DFT code | r2scan+rvv10 (spin) | 500 | Li4Cr4As2Br10 | 23.671 | 23 | −52011.72587 | 4.7147 5.8483 | 0.062 | 0.0018 |
| Our DFT code | r2scan+rvv10 (spin) | 500 | Li4Cr4As2Br10 | 23.678 | 23 | −52011.69763 | 4.6903 5.8769 | −0.443 | 0.0023 |
| Our DFT code | r2scan+rvv10 (spin) | 500 | Li4Cr4As2Br10 | 23.535 | 23 | −52011.71563 | 4.7331 5.8876 | −0.606 | 0.0005 |
| Our DFT code | r2scan+rvv10 (spin) | 500 | Li4Cr4As2Br10 | 23.232 | 23 | −52011.73860 | 4.8789 5.9814 | −0.564 | 0.0020 |
| Our DFT code | r2scan+rvv10 (spin) | 500 | Li4Cr4As2Br10 | 22.992 | 23 | −52011.74697 | 5.0206 6.0970 | −0.272 | 0.0017 |
| Our DFT code | r2scan+rvv10 (spin) | 500 | Li4Cr4As2Br10 | 23.199 | 23 | −52011.75043 | 4.9069 6.0244 | −0.442 | 0.0006 |
| Our DFT code | r2scan+rvv10 (spin) | 500 | Li4Cr4As2Br10 | 23.152 | 23 | −52011.75113 | 4.9285 6.0394 | −0.414 | 0.0015 |
| Our DFT code | r2scan+rvv10 (spin) | 500 | Li4Cr4As2Br10 | 22.943 | 23 | −52011.52979 | 5.0693 6.0853 | 0.383 | 0.0011 |
| Our DFT code | r2scan+rvv10 (spin) | 500 | Li4Cr4As2Br10 | 23.638 | 23 | −52011.62601 | 4.7139 5.8265 | −0.255 | 0.0005 |
| Our DFT code | r2scan+rvv10 (spin) | 500 | Li4Cr4As2Br10 | 23.631 | 23 | −52011.66296 | 4.7191 5.8271 | −0.067 | 0.0007 |
| Our DFT code | r2scan+rvv10 (spin) | 500 | Li4Cr4As2Br10 | 23.593 | 23 | −52011.69190 | 4.7503 5.8571 | 0.100 | 0.0011 |
| Our DFT code | r2scan+rvv10 (spin) | 500 | Li4Cr4As2Br10 | 23.531 | 23 | −52011.69933 | 4.7891 5.9048 | 0.214 | 0.0019 |
| Our DFT code | r2scan+rvv10 (spin) | 500 | Li4Cr4As2Br10 | 23.526 | 23 | −52011.70148 | 4.7891 5.9133 | 0.244 | 0.0018 |
| Our DFT code | r2scan+rvv10 (spin) | 500 | Li4Cr4As2Br10 | 23.529 | 23 | −52011.70135 | 4.7875 5.9144 | 0.246 | 0.0022 |
| Our DFT code | r2scan+rvv10 (spin) | 500 | Li4Cr4As2Br10 | 23.258 | 23 | −52011.71602 | 4.8825 5.9990 | −0.461 | 0.0019 |
| Our DFT code | r2scan+rvv10 (spin) | 500 | Li4Cr4As2Br10 | 23.462 | 23 | −52011.63735 | 4.7896 5.9187 | −0.505 | 0.0023 |
| Our DFT code | r2scan+rvv10 (spin) | 500 | Li4Cr4As2Br10 | 23.468 | 23 | −52011.63840 | 4.7902 5.9160 | −0.491 | 0.0010 |
| Our DFT code | r2scan+rvv10 (spin) | 500 | Li4Cr4As2Br10 | 23.476 | 23 | −52011.63899 | 4.7890 5.9120 | −0.483 | 0.0016 |
